# A pull to the peak of the stress for S3: Np4P3Cl7

Its self-consistent runs, the preliminary ones and those for corrections included. Energies and band edges depend on the program, functional, cutoff and k-points. A gap that is reported also takes in k-points off these meshes. This build of our DFT code has its own zero of energy, so its totals and levels can't be compared with an earlier build's, and its gaps can differ too
| Program | Functional | Cutoff (eV) | Cell | Å³/atom | k-points | Energy (eV) | Band edges on its mesh (eV) | Pressure (GPa) | Largest force (eV/Å) |
| --- | --- | --- | --- | --- | --- | --- | --- | --- | --- |
| Our DFT code | r2scan+rvv10 (spin) | 500 | Np8P6Cl14 | 24.900 | 10 | −176.86296 | −4.0638 −3.5909 | 0.172 | 0.1675 |
| Our DFT code | r2scan+rvv10 (spin) | 500 | Np8P6Cl14 | 25.037 | 16 | −176.87352 | −4.0573 −3.5110 | 0.000 | 0.0033 |
| Our DFT code | r2scan+rvv10 (spin) | 500 | Np8P6Cl14 | 25.037 | 52 | −176.87357 | −4.0568 −3.5110 | 0.000 | 0.0032 |
| Our DFT code | r2scan+rvv10 (spin) | 500 | Np8P6Cl14 | 25.037 | 31 | −176.87351 | −4.0568 −3.5110 | 0.000 | 0.0033 |
| Our DFT code | r2scan+rvv10 (spin) | 500 | Np8P6Cl14 | 25.146 | 29 | −176.86023 | −4.0572 −3.4998 | −0.192 | 0.0008 |
| Our DFT code | r2scan+rvv10 (spin) | 500 | Np8P6Cl14 | 25.425 | 29 | −176.84109 | −4.0866 −3.4905 | −0.626 | 0.0004 |
| Our DFT code | r2scan+rvv10 (spin) | 500 | Np8P6Cl14 | 25.368 | 29 | −176.85676 | −4.0762 −3.5049 | −0.301 | 0.0009 |
| Our DFT code | r2scan+rvv10 (spin) | 500 | Np8P6Cl14 | 25.145 | 29 | −176.85552 | −4.0592 −3.4898 | −0.234 | 0.0012 |
| Our DFT code | r2scan+rvv10 (spin) | 500 | Np8P6Cl14 | 25.175 | 29 | −176.86032 | −4.0597 −3.5009 | −0.200 | 0.0019 |
| Our DFT code | r2scan+rvv10 (spin) | 500 | Np8P6Cl14 | 25.578 | 29 | −176.68296 | −4.0578 −3.4865 | −0.673 | 0.0018 |
| Our DFT code | r2scan+rvv10 (spin) | 500 | Np8P6Cl14 | 25.510 | 29 | −176.68395 | −4.0534 −3.4837 | −0.675 | 0.0010 |
| Our DFT code | r2scan+rvv10 (spin) | 500 | Np8P6Cl14 | 25.924 | 29 | −176.26471 | −4.0130 −3.4804 | −0.952 | 0.0008 |
| Our DFT code | r2scan+rvv10 (spin) | 500 | Np8P6Cl14 | 25.588 | 29 | −176.32166 | −3.9858 −3.4263 | −0.982 | 0.0015 |
| Our DFT code | r2scan+rvv10 (spin) | 500 | Np8P6Cl14 | 24.932 | 29 | −176.31248 | −3.9309 −3.3903 | −0.314 | 0.0017 |
| Our DFT code | r2scan+rvv10 (spin) | 500 | Np8P6Cl14 | 25.377 | 29 | −176.35812 | −3.9661 −3.4050 | −0.809 | 0.0019 |
| Our DFT code | r2scan+rvv10 (spin) | 500 | Np8P6Cl14 | 25.330 | 29 | −176.35901 | −3.9619 −3.4025 | −0.757 | 0.0015 |
| Our DFT code | r2scan+rvv10 (spin) | 500 | Np8P6Cl14 | 25.051 | 29 | −175.76809 | −3.9119 −3.3810 | 0.335 | 0.0017 |
| Our DFT code | r2scan+rvv10 (spin) | 500 | Np8P6Cl14 | 25.882 | 29 | −175.95473 | −3.9828 −3.4204 | −0.802 | 0.0015 |
| Our DFT code | r2scan+rvv10 (spin) | 500 | Np8P6Cl14 | 25.941 | 29 | −175.95637 | −3.9868 −3.4276 | −0.873 | 0.0015 |
| Our DFT code | r2scan+rvv10 (spin) | 500 | Np8P6Cl14 | 25.948 | 29 | −175.95615 | −3.9872 −3.4288 | −0.885 | 0.0019 |
| Our DFT code | r2scan+rvv10 (spin) | 500 | Np8P6Cl14 | 26.545 | 29 | −175.52538 | −4.0289 −3.4517 | −0.761 | 0.0009 |
| Our DFT code | r2scan+rvv10 (spin) | 500 | Np8P6Cl14 | 26.601 | 29 | −175.58378 | −4.0741 −3.4461 | −0.487 | 0.0022 |
| Our DFT code | r2scan+rvv10 (spin) | 500 | Np8P6Cl14 | 26.651 | 29 | −175.66814 | −4.1170 −3.4485 | −0.340 | 0.0014 |
| Our DFT code | r2scan+rvv10 (spin) | 500 | Np8P6Cl14 | 26.662 | 29 | −175.67647 | −4.1315 −3.4417 | −0.318 | 0.0019 |
| Our DFT code | r2scan+rvv10 (spin) | 500 | Np8P6Cl14 | 26.654 | 29 | −175.67718 | −4.1272 −3.4438 | −0.343 | 0.0017 |
| Our DFT code | r2scan+rvv10 (spin) | 500 | Np8P6Cl14 | 26.632 | 29 | −175.67731 | −4.1258 −3.4429 | −0.326 | 0.0011 |
| Our DFT code | r2scan+rvv10 (spin) | 500 | Np8P6Cl14 | 26.605 | 29 | −175.67738 | −4.1243 −3.4424 | −0.304 | 0.0019 |
| Our DFT code | r2scan+rvv10 (spin) | 500 | Np8P6Cl14 | 25.642 | 29 | −176.16484 | −3.9730 −3.4160 | −0.850 | 0.0020 |
| Our DFT code | r2scan+rvv10 (spin) | 500 | Np8P6Cl14 | 25.627 | 29 | −176.16472 | −3.9715 −3.4170 | −0.832 | 0.0015 |
| Our DFT code | r2scan+rvv10 (spin) | 500 | Np8P6Cl14 | 26.249 | 29 | −175.73942 | −4.0060 −3.4419 | −0.866 | 0.0019 |
| Our DFT code | r2scan+rvv10 (spin) | 500 | Np8P6Cl14 | 26.273 | 29 | −175.74409 | −4.0117 −3.4348 | −0.857 | 0.0017 |
| Our DFT code | r2scan+rvv10 (spin) | 500 | Np8P6Cl14 | 26.297 | 29 | −175.74681 | −4.0189 −3.4299 | −0.831 | 0.0017 |
| Our DFT code | r2scan+rvv10 (spin) | 500 | Np8P6Cl14 | 26.325 | 29 | −175.74918 | −4.0289 −3.4259 | −0.794 | 0.0015 |
| Our DFT code | r2scan+rvv10 (spin) | 500 | Np8P6Cl14 | 26.447 | 29 | −175.77201 | −4.0874 −3.4286 | −0.540 | 0.0006 |
| Our DFT code | r2scan+rvv10 (spin) | 500 | Np8P6Cl14 | 26.571 | 29 | −175.74531 | −4.1268 −3.4298 | −0.364 | 0.0011 |
| Our DFT code | r2scan+rvv10 (spin) | 500 | Np8P6Cl14 | 26.469 | 29 | −175.77379 | −4.0944 −3.4277 | −0.563 | 0.0019 |
| Our DFT code | r2scan+rvv10 (spin) | 500 | Np8P6Cl14 | 26.459 | 29 | −175.77410 | −4.0943 −3.4273 | −0.548 | 0.0011 |
| Our DFT code | r2scan+rvv10 (spin) | 500 | Np8P6Cl14 | 25.789 | 29 | −176.06186 | −3.9790 −3.4236 | −0.867 | 0.0025 |
| Our DFT code | r2scan+rvv10 (spin) | 500 | Np8P6Cl14 | 26.107 | 29 | −175.84862 | −3.9970 −3.4351 | −0.893 | 0.0026 |
| Our DFT code | r2scan+rvv10 (spin) | 500 | Np8P6Cl14 | 26.110 | 29 | −175.84932 | −3.9978 −3.4329 | −0.886 | 0.0015 |
